# Carrier masses: LiCrGaCuCl6, polymorph S5

The nominal charges in LiCrGaCuCl6 are Li +1, Cr +3, Ga +1, Cu +1 and Cl -1.

Band edges (VASP, r²SCAN+U without spin–orbit coupling; interpolated by BoltzTraP2)
| State | Share that it stands for at 300 K | k-points | Valence top (eV) | Conduction bottom (eV) | Gap (eV) | Fit's miss at held-out points (meV) |
| --- | --- | --- | --- | --- | --- | --- |
| S5 | 1.00 | 132 | 2.768 | 4.408 | 1.640 | 0.3 |

Spins
U − J is 1.3 eV on Cr d, as fixed by matching half of HSE06's gap in this compound. The moments were started opposed, as in the lowest of the calculated orders, and the cell ended with 0.0 μB. That state is kept at every temperature.

Effective masses at 300 K and a net doping of 10¹⁷ per cm³, in mₑ (BoltzTraP2; the conductivity mass is the harmonic mean of three perpendicular axes; k and [u v w], a lattice direction within 8°, refer to the cell that was run, which may be oblique and unlike the conventional one, and directions in round brackets are Cartesian in its frame; ± is the largest change with a tenth of the k-points left out)
| State | Carriers | Edge at k | Valleys there, with spin | Band's width (eV) | Conductivity mass | Lightest | Heaviest | Density-of-states mass |
| --- | --- | --- | --- | --- | --- | --- | --- | --- |
| S5 | holes | (0, 0, 0) | 1 | 0.17 | 5.62 ± 0.02 | 2.8 along [1 1 0] | over 30 along [0 0 1] | 3.7 |
| S5 | electrons | (0.375, −0.125, 0.5), in a valley that is flat to 7 meV as far as (0.5, 0, 0) | 1 | 0.10 | 16.0 ± 0.1 | 6.2 along [2 −1 0] | over 30 along [−1 −1 2] | 7.3 |

The undoped crystal, with the gap for atoms at rest as these bands have it
| State | T (K) | Gap (eV) | N_c (per cm³) | N_v (per cm³) | Carriers of each kind (per cm³) |
| --- | --- | --- | --- | --- | --- |
| S5 | 300 | 1.64 | 5.0×10²⁰ | 1.8×10²⁰ | 5.0×10⁶ |
| S5 | 600 | 1.64 | 1.1×10²¹ | 5.8×10²⁰ | 1.0×10¹⁴ |
| S5 | 900 | 1.64 | 1.6×10²¹ | 1.1×10²¹ | 3.5×10¹⁶ |

No mobility from the Boltzmann equation
For holes and electrons: Moments that heat has disordered would scatter the carriers and change their bands, which this calculation leaves out.

The open shells' filling is the one in which this run settled, from one start. If another filling lies lower, the gap could differ, and the masses by far more than their error bars.

Wall time and hardware
VASP, r²SCAN+U, the density and the bands at 132 k-points, with their fit; 20 atoms; 2720 s on 16 CPUs (AMD EPYC)
BoltzTraP2, four fits of the bands with their transport sums; 20 atoms; 26 s on 4 CPUs (AMD EPYC)
BoltzTraP2, one fit with the sums for the Hall factor; 20 atoms; 34 s on 16 CPUs (AMD EPYC)
